# The filling of voids for S1: TiRe6Si2O18

Its self-consistent runs, the preliminary ones and those for corrections included. Energies and band edges depend on the cutoff and k-points, and different programs and functionals share no zero
| Program | Functional | Cutoff (eV) | Cell | Å³/atom | k-points | Energy (eV) | Pressure (GPa) | Largest force (eV/Å) |
| --- | --- | --- | --- | --- | --- | --- | --- | --- |
| VASP | r2scan+rvv10 (spin) | 500 | Ti1Re6Si2O18 | 9.521 | 8 | −516.65610 |  | 0.0402 |
| VASP | r2scan+rvv10 | 600 | Ti1Re6Si2O18 | 9.517 | 8 | −516.71841 | 0.018 | 0.0020 |
| VASP | r2scan+rvv10 | 600 | Ti1Re6Si2O18 | 9.517 | 18 | −516.74604 | −0.047 | 0.0114 |
| VASP | r2scan+rvv10 (spin) | 500 | Ti1Re6Si2O18Li2 | 9.055 | 8 | −527.03305 |  | 0.4871 |
| VASP | r2scan+rvv10 (spin) | 600 | Ti1Re6Si2O18Li2 | 9.085 | 9 | −527.17703 | −0.133 | 0.0360 |
| VASP | r2scan+rvv10 (spin) | 600 | Ti1Re6Si2O18Li2 | 9.084 | 9 | −527.17707 | −0.039 | 0.0353 |
| VASP | r2scan+rvv10 (spin) | 500 | Ti1Re6Si2O18Li4 | 8.798 | 8 | −535.70798 |  | 0.1582 |
| VASP | r2scan+rvv10 | 600 | Ti1Re6Si2O18Li4 | 8.830 | 9 | −535.77399 | −0.027 | 0.0104 |
| VASP | r2scan+rvv10 (spin) | 500 | Ti1Re6Si2O18Li2 | 9.085 | 8 | −527.09677 |  | 0.1543 |
| VASP | r2scan+rvv10 (spin) | 600 | Ti1Re6Si2O18Li2 | 9.082 | 18 | −527.17047 | −0.066 | 0.0012 |
| VASP | r2scan+rvv10 (spin) | 600 | Ti1Re6Si2O18Li2 | 9.084 | 18 | −527.16753 | −0.011 | 0.0154 |
| VASP | r2scan+rvv10 (spin) | 500 | Ti1Re6Si2O18Li2 | 9.082 | 12 | −527.11358 |  | 0.0205 |
| VASP | r2scan+rvv10 | 500 | Ti1Re6Si2O18Li2 | 9.082 | 12 | −527.11047 |  | 0.0205 |
| VASP | r2scan+rvv10 (spin) | 500 | Ti1Re6Si2O18Li2 | 9.082 | 14 | −527.11354 |  | 0.0215 |
| VASP | r2scan+rvv10 (spin) | 500 | Ti1Re6Si2O18Li2 | 9.082 | 12 | −527.11347 |  | 0.0281 |
| VASP | r2scan+rvv10 (spin) | 500 | Ti1Re6Si2O18Li2 | 9.082 | 12 | −527.11353 |  | 0.0261 |
| VASP | r2scan+rvv10 (spin) | 500 | Ti1Re6Si2O18Li2 | 9.082 | 12 | −527.11359 |  | 0.0209 |
| VASP | r2scan+rvv10 | 600 | Ti1Re6Si2O18Li2 | 9.082 | 25 | −527.16879 | −0.088 | 0.0162 |
| VASP | r2scan+rvv10 (spin) | 500 | Re4O8 | 10.384 | 12 | −281.70602 |  | 0.0788 |
| VASP | r2scan+rvv10 | 600 | Re4O8 | 10.298 | 20 | −281.79584 | 0.060 | 0.0034 |
| VASP | r2scan+rvv10 (spin) | 500 | Re4O8 | 10.298 | 30 | −281.78414 |  | 0.0148 |
| VASP | r2scan+rvv10 | 500 | Re4O8 | 10.298 | 30 | −281.78414 |  | 0.0146 |
| VASP | r2scan+rvv10 (spin) | 500 | Re4O8 | 10.298 | 30 | −281.78413 |  | 0.0146 |
| VASP | r2scan+rvv10 (spin) | 500 | Re4O8 | 10.298 | 30 | −281.87657 |  | 0.1856 |
| VASP | r2scan+rvv10 (spin) | 500 | Re8O16 | 10.298 | 20 | −563.55415 |  | 0.0157 |
| VASP | r2scan+rvv10 | 500 | Re4O8 | 10.298 | 32 | −281.77643 |  | 0.0156 |
| VASP | r2scan+rvv10 (spin) | 500 | Re8O16 | 10.298 | 18 | −563.56925 |  | 0.0138 |
| VASP | r2scan+rvv10 (spin) | 600 | Re4O8 | 10.349 | 12 | −281.90241 | −0.031 | 0.0061 |
| VASP | r2scan+rvv10 (spin) | 600 | Re4O8 | 10.349 | 39 | −281.91360 | −0.166 | 0.0064 |
| VASP | r2scan+rvv10 (spin) | 500 | Si3O6 | 12.652 | 13 | −88.07432 |  | 0.0494 |
| VASP | r2scan+rvv10 | 600 | Si3O6 | 12.206 | 7 | −88.09408 | −0.076 | 0.0245 |
| VASP | r2scan+rvv10 | 600 | Si3O6 | 12.206 | 27 | −88.09413 | −0.070 | 0.0245 |
| VASP | r2scan+rvv10 (spin) | 500 | Li4Ti2Si2O10 | 10.110 | 8 | −174.88400 |  | 0.1032 |
| VASP | r2scan+rvv10 | 600 | Li4Ti2Si2O10 | 9.981 | 7 | −174.93911 | 0.030 | 0.0397 |
| VASP | r2scan+rvv10 | 600 | Li4Ti2Si2O10 | 9.981 | 24 | −174.94061 | 0.027 | 0.0415 |
| VASP | r2scan+rvv10 | 600 | Ti1Re6Si2O18Li2 | 9.082 | 25 | −527.16880 | −0.096 | 0.0284 |
